# Powder patterns and thermal motion: Ce2Zn3Te4F6, polymorph S5

DFT here is VASP in r²SCAN+rVV10.

The nominal charges in Ce2Zn3Te4F6 are Ce +4, Zn +2, Te -2 and F -1.

Conventional cell of polymorph S5 at 300 K, from DFT's static cell and the learned potential's expansion by zero-point and thermal motion together
| Space group | a (Å) | b | c | α (°) | β | γ |
| --- | --- | --- | --- | --- | --- | --- |
| P1 | 7.367 | 13.225 | 14.819 | 66.3 | 89.8 | 89.9 |

Its highest X-ray peaks from 2θ = 3.1° to 70°, simulated for a wavelength of 1.5406 Å and lines 0.12° wide, each given by the reflection that adds the most at its top, and how far the learned potential's own cell would shift that
| h k l | d (Å) | 2θ (°) | Peak's height (highest = 100) | Shift in 2θ (°) |
| --- | --- | --- | --- | --- |
| 0 3 0 | 4.035 | 22.01 | 100 | 0.02 |
| 2 0 0 | 3.683 | 24.14 | 52 | 0.10 |
| −1 1 4 | 3.281 | 27.16 | 56 | −0.03 |
| 1 2 −4 | 2.409 | 37.29 | 21 | −0.04 |
| 0 2 7 | 2.108 | 42.86 | 22 | −0.09 |
| −3 1 4 | 2.038 | 44.43 | 25 | 0.09 |

Mean square displacements in S5 at 300 K, in the learned potential (Å²)
| F | Zn | Te | Ce |
| --- | --- | --- | --- |
| 0.0132 | 0.0194 | 0.0148 | 0.0092 |

Limits and warnings
Texture, absorption, anomalous scattering and diffuse scattering are left out.
The neutron pattern is the nuclei's alone, with no magnetic lines.
In S5 49% of the rms force at 600 K isn't harmonic, so its values at that temperature and above are rough.
No separate long-range electric term is added to the phonons, so the splitting of longitudinal from transverse optical modes is missing at Γ and rough near it.
